# Phonons of Os in DFT: Yb2Os3S8O24

Calculated with VASP (r²SCAN+rVV10) and phonopy.

## The displacements

| Run | Atom | Displacement (Å) | Energy above the undisplaced cell (meV) | Restoring force over displacement (eV/Å²) | Electronic steps |
| --- | --- | --- | --- | --- | --- |
| 1 | Os 1 | −0.0053 −0.0093 0.0169 | 4.00 | 20.125 | 16 |
| 2 | Os 1 | 0.0053 0.0093 −0.0169 | 4.00 | 20.125 | 17 |

## The run that the report quotes

```
DAV:  10    -0.258415340571E+04    0.26458E-03   -0.10597E-02 29432   0.279E-01    0.300E-01
DAV:  11    -0.258415282744E+04    0.57826E-03   -0.38556E-03 29288   0.165E-01    0.120E-01
DAV:  12    -0.258415290703E+04   -0.79581E-04   -0.57302E-04 27480   0.587E-02    0.591E-02
DAV:  13    -0.258415289647E+04    0.10554E-04   -0.10167E-04 28000   0.298E-02    0.335E-02
DAV:  14    -0.258415289567E+04    0.80411E-06   -0.20404E-05 23344   0.124E-02    0.218E-02
DAV:  15    -0.258415289400E+04    0.16693E-05   -0.11214E-05 21960   0.980E-03    0.120E-02
DAV:  16    -0.258415289263E+04    0.13672E-05   -0.32383E-06 16480   0.565E-03
   1 F= -.25841529E+04 E0= -.25840701E+04  d E =-.165522E+00
```

```
  FREE ENERGIE OF THE ION-ELECTRON SYSTEM (eV)
  ---------------------------------------------------
  free  energy   TOTEN  =     -2584.15289263 eV

  energy  without entropy=    -2583.98737078  energy(sigma->0) =    -2584.07013171
 POSITION                                       TOTAL-FORCE (eV/Angst)
 -----------------------------------------------------------------------------------
     -0.00535     -7.89034      1.09613         0.123223      0.187130     -0.334787
      2.73009     -7.88108      1.07922        -0.004879     -0.003848     -0.002896
      5.46018      1.57622      1.07922         0.003170     -0.027346      0.012809
     -0.00000     -3.15243      1.07922         0.009654     -0.011482     -0.008571
      2.73009     -3.15243      1.07922        -0.003253     -0.023924      0.012731
      5.46018     -3.15243      1.07922         0.007700     -0.009637     -0.002356
      6.82522     -0.78811      1.07922         0.010666     -0.011246     -0.001979
      1.36504     -5.51676      1.07922         0.007532     -0.026446     -0.000473
      4.09513     -5.51676      1.07922         0.007228     -0.010179     -0.008513
      6.82522     -5.51676      1.07922        -0.005491     -0.020845     -0.001064
      1.36504     -0.78811      1.07922         0.020630     -0.018292     -0.003256
      4.09513     -0.78811      1.07922         0.011099     -0.006168     -0.007272
      0.00000     -7.88108      5.39612         0.010812     -0.006708      0.019212
      2.73009     -7.88108      5.39612         0.014120     -0.006390     -0.004802
      5.46018     -7.88108      5.39612         0.010805     -0.006910      0.019124
      0.00000     -3.15243      5.39612         0.010468     -0.010502     -0.001134
      2.73009     -3.15243      5.39612         0.010946     -0.006630      0.017028
      5.46018     -3.15243      5.39612         0.010543     -0.002851      0.003023
     -1.36504     -5.51676      5.39612         0.009484     -0.003968     -0.004953
      1.36504     -5.51676      5.39612         0.015470     -0.005681      0.001390
      4.09513     -5.51676      5.39612         0.013895     -0.005253      0.002595
     -1.36504    -10.24541      5.39612         0.010191     -0.007975     -0.000664
      1.36504    -10.24541      5.39612         0.007934     -0.008731     -0.001293
      4.09513     -0.78811      5.39612         0.009665     -0.002044      0.001437
      1.36504     -8.66919      3.23767         0.022523     -0.018928      0.037371
      4.09513      0.78811      3.23767        -0.011355      0.003142      0.000479
      6.82522      0.78811      3.23767        -0.008099      0.007651     -0.001688
      1.36504     -3.94054      3.23767        -0.014620      0.006496     -0.004920
      4.09513     -3.94054      3.23767        -0.013316      0.003230      0.000217
      6.82522     -3.94054      3.23767        -0.065324     -0.029746      0.060283
     -0.00000     -6.30487      3.23767        -0.014579      0.024986      0.012723
      2.73009     -6.30487      3.23767        -0.003672      0.012614      0.012278
      5.46018     -6.30487      3.23767        -0.016169      0.004191      0.000607
     -0.00000     -1.57622      3.23767        -0.009783     -0.009103      0.025348
      2.73009     -1.57622      3.23767        -0.007468      0.005986     -0.004829
      5.46018     -1.57622      3.23767        -0.020291      0.014716      0.018717
      1.36504     -8.66919      7.55457        -0.011306      0.009523     -0.001689
      4.09513     -8.66919      7.55457         0.006214      0.012074      0.010719
     -1.36504     -3.94054      7.55457        -0.047235      0.021229      0.032041
      1.36504     -3.94054      7.55457        -0.013167      0.009208     -0.005012
      4.09513     -3.94054      7.55457        -0.012364      0.003367     -0.000247
     -1.36504     -8.66919      7.55457        -0.010493      0.001503      0.000453
     -0.00000     -6.30487      7.55457        -0.013802      0.004478      0.000121
      2.73009     -6.30487      7.55457         0.000492      0.002489      0.017821
      5.46018     -6.30487      7.55457        -0.015020     -0.052890      0.051565
     -0.00000    -11.03352      7.55457        -0.024485      0.000110      0.024799
      2.73009     -1.57622      7.55457        -0.008969      0.003646     -0.004715
      5.46018     -1.57622      7.55457        -0.009326      0.015952      0.012223
 -----------------------------------------------------------------------------------
    total drift:                               -0.000054      0.000010      0.000099
```

## Frequencies at the wave vectors that the supercell holds, in THz

(0.500, 0.000, 0.000): 3.31 3.79 4.70 5.12 5.34 5.50

(−0.167, 0.333, 0.167): 3.56 4.11 5.49 5.55 5.94 6.42

(0.000, 0.000, 0.500): 3.56 3.56 3.56 3.56 5.48 5.48

(−0.167, 0.333, −0.333): 3.60 4.62 4.68 5.57 6.10 6.52

(0.500, 0.500, 0.500): 3.96 3.96 4.48 4.48 6.37 6.37

(0.333, 0.333, −0.333): 4.65 4.65 5.77 5.86 5.86 6.36

(−0.333, −0.333, −0.167): 4.84 4.84 5.50 5.50 5.54 6.57
